# Thermal expansion and heat capacity: Fe5Pd4O2F14, polymorph S10

The nominal charges in Fe5Pd4O2F14 are Fe +2, Pd +2, O -2 and F -1.

Thermal expansion and heat capacity of polymorph S10, from harmonic phonons in the learned potential
| At 300 K | Value | Error bar | The bar covers |
| --- | --- | --- | --- |
| Volume expansion, first order (10⁻⁶/K) | 47.8 | ±3.1 | supercell, mesh and strain; the two theories |
| Volume expansion, quasi-harmonic over volume (10⁻⁶/K) | 50.9 | ±3.1 | the two theories; the fit's range |
| Grüneisen parameter, αBV/Cv | 0.56 | ±0.04 | supercell, mesh and strain; the two theories |
| Cp (J/(K mol of atoms)) | 21.02 | ±0.02 | supercell, mesh and strain; the expansion's bar |
| Vibrational entropy (J/(K mol of atoms)) | 24.72 | ±0.01 | supercell, mesh and strain |
| Static bulk modulus (GPa) | 28.3 | ±0.1 | supercell, mesh and strain |
| Bulk modulus, quasi-harmonic over volume (GPa) | 27.1 | ±0.3 | the fit's range |
| Cp (J/(g K)) | 0.524 | ±0.001 | supercell, mesh and strain; the expansion's bar |
| Debye temperature of the hot limit, from the mean square frequency (K) | 612 | not calculated | nothing |

Linear expansion of S10 at 300 K, to first order (10⁻⁶/K)
| Run | Along a | Along b | Along c | Least principal value | Middle | Greatest |
| --- | --- | --- | --- | --- | --- | --- |
| Main | 3.9 | 15.6 | 24.9 | 3.9 | 9.8 | 34.2 |
| Repeated with other settings | 3.9 | 15.5 | 24.8 | 3.9 | 9.9 | 34.0 |

Against temperature
| T (K) | Volume expansion, first order (10⁻⁶/K) | Volume expansion, quasi-harmonic over volume (10⁻⁶/K) | Cp, first order (J/(g K)) | Bulk modulus, quasi-harmonic over volume (GPa) |
| --- | --- | --- | --- | --- |
| 100 | 25.6 | 26.8 | 0.262 | 27.8 |
| 200 | 42.0 | 44.0 | 0.441 | 27.5 |
| 300 | 47.8 | 50.9 | 0.524 | 27.1 |
| 400 | 50.3 | 54.5 | 0.565 | 26.6 |
| 600 | 52.2 | 59.0 | 0.602 | 25.8 |
| 900 | 53.2 | none | 0.624 | none |

Sources of the error bar on the first-order volume expansion of S10, added in quadrature
| Source | Arithmetic | Change (10⁻⁶/K) |
| --- | --- | --- |
| supercell, mesh and strain | 47.80 − 47.81 | −0.01 |
| the two theories | 50.86 − 47.81 | 3.05 |

Limits and warnings
No bar covers anharmonicity beyond the quasi-harmonic level or the functional's error.
The potential has no spins, so magnetic order, its heat capacity and its coupling to the lattice are left out.
No separate long-range electric term is added to the phonons, so the splitting of longitudinal from transverse optical modes is missing at Γ and rough near it.
Values above room temperature assume that the phase survives. The electrons' heat capacity is left out.

Wall time and hardware
The relaxation and the phonons at rest, under strain and at each volume, with their tests, in the learned potential, for S10 (25 atoms in the cell): 174 s on one H100 and 20 CPU cores, both shared with up to five other calculations.
